# A search for the whole electrode reaction for F1-1: Ti2Sn3S7O28

Its self-consistent runs, the preliminary ones and those for corrections included. Energies and band edges depend on the cutoff and k-points, and different programs and functionals share no zero
| Program | Functional | Cutoff (eV) | Cell | Å³/atom | k-points | Energy (eV) | Pressure (GPa) | Largest force (eV/Å) |
| --- | --- | --- | --- | --- | --- | --- | --- | --- |
| VASP | r2scan+rvv10 (spin) | 500 | Sn2O4 | 12.091 | 15 | −83.33456 |  | 0.0493 |
| VASP | r2scan+rvv10 | 600 | Sn2O4 | 12.034 | 12 | −83.33603 | −0.226 | 0.0032 |
| VASP | r2scan+rvv10 | 600 | Sn2O4 | 12.034 | 42 | −83.34061 | −0.148 | 0.0051 |
| VASP | r2scan+rvv10 (spin) | 500 | Sn4S6O24 | 15.006 | 4 | −332.94546 |  | 0.1870 |
| VASP | r2scan+rvv10 | 600 | Sn4S6O24 | 13.371 | 4 | −333.37958 | 0.051 | 0.0192 |
| VASP | r2scan+rvv10 | 600 | Sn4S6O24 | 13.378 | 4 | −333.38016 | 0.010 | 0.0060 |
| VASP | r2scan+rvv10 | 600 | Sn4S6O24 | 13.378 | 14 | −333.38136 | −0.036 | 0.0055 |
| VASP | r2scan+rvv10 (spin) | 500 | Ti1S2O8 | 12.332 | 8 | −97.65786 |  | 0.0593 |
| VASP | r2scan+rvv10 | 600 | Ti1S2O8 | 12.195 | 8 | −97.72668 | −0.054 | 0.0040 |
| VASP | r2scan+rvv10 | 600 | Ti1S2O8 | 12.195 | 30 | −97.72706 | −0.125 | 0.0039 |
| VASP | r2scan+rvv10 (spin) | 500 | Li2O1 | 7.961 | 16 | −19.90133 |  | 0.0000 |
| VASP | r2scan+rvv10 | 600 | Li2O1 | 7.968 | 10 | −19.90801 | 0.002 | 0.0000 |
| VASP | r2scan+rvv10 | 600 | Li2O1 | 7.968 | 35 | −19.90823 | 0.003 | 0.0000 |
| VASP | r2scan+rvv10 (spin) | 500 | Li2S1 | 15.193 | 10 | −20.48585 |  | 0.0000 |
| VASP | r2scan+rvv10 | 600 | Li2S1 | 15.218 | 8 | −20.48852 | 0.004 | 0.0000 |
| VASP | r2scan+rvv10 | 600 | Li2S1 | 15.218 | 22 | −20.49586 | −0.152 | 0.0000 |
| VASP | r2scan+rvv10 (spin) | 500 | Li30Sn8 | 18.597 | 3 | −331.44025 |  | 0.0496 |
| VASP | r2scan+rvv10 | 600 | Li30Sn8 | 18.611 | 4 | −331.71200 | 0.066 | 0.0054 |
| VASP | r2scan+rvv10 | 600 | Li30Sn8 | 18.611 | 8 | −331.67467 | −0.026 | 0.0121 |
| VASP | r2scan+rvv10 (spin) | 500 | Ti3O1 | 13.349 | 24 | −56.70770 |  | 0.0435 |
| VASP | r2scan+rvv10 (spin) | 600 | Ti3O1 | 13.280 | 33 | −56.73053 | 0.049 | 0.0224 |
| VASP | r2scan+rvv10 | 500 | Ti3O1 | 13.280 | 85 | −56.72059 |  | 0.1740 |
| VASP | r2scan+rvv10 (spin) | 500 | Ti3O1 | 13.280 | 85 | −56.72059 |  | 0.1728 |
| VASP | r2scan+rvv10 (spin) | 500 | Ti3O1 | 13.280 | 85 | −56.72059 |  | 0.1735 |
| VASP | r2scan+rvv10 (spin) | 600 | Ti3O1 | 13.280 | 354 | −56.75782 | −0.103 | 0.1322 |
| VASP | r2scan+rvv10 (spin) | 600 | Ti3O1 | 13.280 | 354 | −56.75782 | −0.093 | 0.1318 |
